# Searches of neighbouring compositions: La4Pr3Mo4O24

DFT here is VASP in r²SCAN+rVV10. “The potential” is a learned interatomic potential.

La2Pr2Mo2O13, as DFT relaxed it:
P1; a 6.420, b 6.687, c 7.214, α 95.9, β 112.7, γ 113.9
La 0.596 0.916 0.270
La 0.232 0.288 0.264
Pr 0.461 0.108 0.805
Pr 0.847 0.755 0.810
Mo 0.118 0.402 0.711
Mo 0.960 0.638 0.346
O 0.539 0.168 0.510
O 0.282 0.688 0.385
O 0.397 0.440 0.681
O 0.284 0.023 0.049
O 0.748 0.992 0.983
O 0.763 0.348 0.694
O 0.681 0.603 0.405
O 0.039 0.932 0.360
O 0.249 0.518 0.991
O 0.140 0.703 0.679
O 0.775 0.499 0.067
O 0.918 0.323 0.393
O 0.981 0.095 0.679
La has 9 O at 2.44–2.74 Å; Pr has 7 or 8 O at 2.28–2.70 Å; Mo has 6 O at 1.79–2.13 Å; O–O contacts of 1.44 Å.

The relaxation of La2Pr2Mo2O13 on the coarser k-mesh, printed by the script:
step   energy/eV  volume/Å³  force/(eV/Å)  pressure/GPa  cycles
   1  -305.34145    247.464        0.3872         1.119       5
   2  -305.35923    248.317        0.0495        -0.053      38
   3  -305.35979    248.536        0.0175        -0.042      22

VASP's OSZICAR for La2Pr2Mo2O13, on the final 5×4×4 k-mesh:
       N       E                     dE             d eps       ncg     rms          rms(c)
DAV:   1    -0.305360295695E+03   -0.30536E+03   -0.43932E-04 30800   0.114E-01    0.125E-02
DAV:   2    -0.305360310718E+03   -0.15023E-04   -0.15325E-04 19030   0.510E-02    0.115E-02
DAV:   3    -0.305360315918E+03   -0.51998E-05   -0.57009E-05 22540   0.545E-02    0.110E-02
DAV:   4    -0.305360320604E+03   -0.46869E-05   -0.48945E-05 20580   0.212E-02    0.122E-02
DAV:   5    -0.305360325220E+03   -0.46151E-05   -0.36381E-05 19450   0.267E-02
   1 F= -.30536033E+03 E0= -.30536033E+03  d E =-.930775E-14  mag=     4.0000

La2Pr2Mo3O16, as DFT relaxed it:
P1; a 5.429, b 7.070, c 9.140, α 99.0, β 90.2, γ 111.4
La 0.592 0.301 0.530
La 0.451 0.080 0.083
Pr 0.192 0.542 0.224
Pr 0.732 0.644 0.941
Mo 0.088 0.256 0.854
Mo 0.270 0.751 0.659
Mo 0.911 0.913 0.310
O 0.463 0.815 0.832
O 0.604 0.794 0.168
O 0.359 0.597 0.509
O 0.377 0.391 0.755
O 0.927 0.399 0.978
O 0.919 0.704 0.392
O 0.386 0.379 0.036
O 0.292 0.984 0.612
O 0.739 0.020 0.438
O 0.934 0.612 0.696
O 0.843 0.196 0.711
O 0.252 0.113 0.336
O 0.782 0.317 0.279
O 0.898 0.181 0.193
O 0.050 0.010 0.900
O 0.077 0.795 0.126
La has 8 O at 2.37–2.84 Å; Pr has 8 O at 2.33–2.68 Å; Mo has 4 or 5 O at 1.73–2.16 Å, not counting any longer bonds; O–O contacts of 1.46 Å.

The relaxation of La2Pr2Mo3O16 on the coarser k-mesh, printed by the script:
step   energy/eV  volume/Å³  force/(eV/Å)  pressure/GPa  cycles
   1  -357.77797    321.711        0.3493          0.81       5
   2  -357.75005    328.179        0.3558        -0.633      38
   3  -357.80122      322.2        0.0667        -0.182      47
   4  -357.80249    322.071        0.0272        -0.005      31
   5  -357.81071    322.071        0.1799        -0.005       5
   6  -357.77963    315.662        0.1696         1.591      38
   7  -357.81694    321.935        0.0345         -0.04      34

VASP's OSZICAR for La2Pr2Mo3O16, on the final 5×4×3 k-mesh:
       N       E                     dE             d eps       ncg     rms          rms(c)
DAV:   1    -0.357814747379E+03   -0.35781E+03   -0.29714E-04 27939   0.112E-01    0.654E-02
DAV:   2    -0.357814749187E+03   -0.18079E-05   -0.22932E-05 13428   0.237E-02    0.631E-02
DAV:   3    -0.357814749550E+03   -0.36260E-06   -0.84015E-06 14286   0.245E-02    0.449E-02
DAV:   4    -0.357814750967E+03   -0.14178E-05   -0.42603E-06 13233   0.259E-02    0.228E-02
DAV:   5    -0.357814751687E+03   -0.71979E-06   -0.21435E-06 13044   0.274E-02
   1 F= -.35781475E+03 E0= -.35781475E+03  d E =-.477973E-27  mag=     4.0000

Pr2MoO6, as DFT relaxed it:
C2/c; a 16.666, b 11.354, c 5.522, α 90.0, β 107.6, γ 90.0
Pr 4e 0.000 0.633 0.750
Pr 4e 0.000 0.114 0.750
Pr 8f 0.673 0.384 0.889
Mo 8f 0.847 0.355 0.561
O 8f 0.075 0.761 0.588
O 8f 0.894 0.277 0.856
O 8f 0.770 0.446 0.640
O 8f 0.228 0.704 0.728
O 8f 0.918 0.464 0.515
O 8f 0.593 0.486 0.080
Pr has 7 or 8 O at 2.25–2.74 Å (uncounted ones from 2.74); Mo has 5 O at 1.79–2.18 Å, not counting any longer bonds.

The relaxation of Pr2MoO6 on the coarser k-mesh, printed by the script:
step   energy/eV  volume/Å³  force/(eV/Å)  pressure/GPa  cycles
   1  -605.35292    514.368        0.3651        -3.193       5
   2  -605.61182    498.914         0.075         -0.15       5
   3  -605.62071    498.088        0.0334         0.043       5

VASP's OSZICAR for Pr2MoO6, on the final 5×3×3 k-mesh:
       N       E                     dE             d eps       ncg     rms          rms(c)
DAV:   1    -0.605635731752E+03   -0.60564E+03   -0.24068E-04 13016   0.222E-02    0.262E-02
DAV:   2    -0.605635733468E+03   -0.17152E-05   -0.19493E-05 11232   0.183E-02    0.259E-02
DAV:   3    -0.605635733743E+03   -0.27545E-06   -0.33129E-06 10160   0.802E-03    0.284E-02
DAV:   4    -0.605635734195E+03   -0.45240E-06   -0.21704E-06  9952   0.855E-03    0.331E-02
DAV:   5    -0.605635733349E+03    0.84650E-06   -0.21040E-06  9856   0.146E-02
   1 F= -.60563573E+03 E0= -.60563573E+03  d E =-.645550E-13  mag=    16.0000

The lowest states of the two searches for La2Pr2Mo2O13, in the potential:
group  atoms  Å³/atom  meV/atom
P1        19    13.02       0.0
P1        38    12.99       0.5
P1        38    12.98       0.6
P1        19    14.27       0.6
P1        38    13.02       1.3
P1        38    12.98       1.4
P1        38    12.85       1.8
P1        19    12.85       1.9
P1        19    12.85       2.1
P1        38    12.84       3.1
P1        38    12.83       3.7
P1        38    12.83       4.0

The lowest of them:
P1; a 6.419, b 6.671, c 7.192, α 95.9, β 112.5, γ 114.0
La 0.598 0.917 0.270
La 0.234 0.288 0.264
Pr 0.463 0.107 0.807
Pr 0.848 0.752 0.809
Mo 0.117 0.400 0.710
Mo 0.960 0.639 0.346
O 0.539 0.166 0.510
O 0.276 0.685 0.379
O 0.396 0.441 0.679
O 0.285 0.023 0.049
O 0.751 0.992 0.986
O 0.765 0.348 0.696
O 0.680 0.605 0.408
O 0.040 0.933 0.363
O 0.249 0.517 0.989
O 0.139 0.704 0.678
O 0.770 0.501 0.067
O 0.918 0.323 0.393
O 0.981 0.095 0.679
La has 9 O at 2.43–2.73 Å; Pr has 7 or 8 O at 2.28–2.68 Å; Mo has 6 O at 1.79–2.12 Å; O–O contacts of 1.46 Å.

The lowest states of the two searches for La2PrMo2O11, in the potential:
group  atoms  Å³/atom  meV/atom
Cc        32    12.40       0.0
P-1       32    13.75       0.3
P1        32    13.77       0.6
P1        32    13.77       0.8
P-1       64    12.30       1.5
C2        48    12.26       2.5
P1        64    12.26       2.6
P1        32    13.79       3.2
P1        32    14.02       4.2
P1        32    14.01       4.8
P1        32    13.52       6.3
P1        64    12.44       7.3

The lowest of them:
Cc; a 9.267, b 10.293, c 8.737, α 90.0, β 107.8, γ 90.0
La 4a 0.096 0.036 0.965
La 4a 0.672 0.960 0.999
Pr 4a 0.378 0.761 0.229
Mo 4a 0.492 0.756 0.635
Mo 4a 0.263 0.754 0.821
O 4a 0.149 0.870 0.209
O 4a 0.448 0.124 0.965
O 4a 0.887 0.110 0.737
O 4a 0.257 0.215 0.092
O 4a 0.845 0.138 0.001
O 4a 0.469 0.825 0.832
O 4a 0.303 0.872 0.998
O 4a 0.592 0.634 0.250
O 4a 0.608 0.874 0.254
O 4a 0.670 0.866 0.704
O 4a 0.418 0.637 0.456
La has 9 or 10 O at 2.41–2.74 Å; Pr has 8 O at 2.24–2.39 Å; Mo has 7 O at 1.88–2.14 Å.

The lowest states of the two searches for La2Pr2Mo3O16, in the potential:
group  atoms  Å³/atom  meV/atom
P1        23    13.99       0.0
P1        23    13.96       1.1
P1        46    14.00       2.3
P1        46    14.00       2.4
P1        23    13.28       3.6
P1        23    13.67       5.2
P1        46    13.15      10.5
P1        46    13.18      11.0
P1        46    13.22      13.4
P1        46    13.17      13.4
P1        46    13.18      15.2
P1        46    13.30      15.6

The lowest of them:
P1; a 5.432, b 7.071, c 9.138, α 99.1, β 90.1, γ 111.5
La 0.588 0.301 0.531
La 0.455 0.082 0.085
Pr 0.189 0.545 0.220
Pr 0.731 0.642 0.941
Mo 0.087 0.254 0.854
Mo 0.271 0.746 0.660
Mo 0.911 0.917 0.309
O 0.462 0.813 0.834
O 0.604 0.798 0.167
O 0.360 0.593 0.510
O 0.378 0.387 0.756
O 0.919 0.394 0.978
O 0.920 0.709 0.390
O 0.383 0.382 0.037
O 0.297 0.979 0.611
O 0.743 0.023 0.439
O 0.933 0.609 0.695
O 0.846 0.194 0.710
O 0.255 0.113 0.335
O 0.779 0.321 0.281
O 0.902 0.185 0.196
O 0.051 0.010 0.899
O 0.077 0.795 0.124
La has 8 O at 2.38–2.80 Å; Pr has 8 O at 2.33–2.73 Å; Mo has 4 or 5 O at 1.73–2.15 Å, not counting any longer bonds; O–O contacts of 1.48 Å.

The lowest states of the two searches for La4Pr3Mo3O21, in the potential:
group  atoms  Å³/atom  meV/atom
P1        62    14.05       0.0
P1        62    13.87       0.5
P1        62    14.05       1.6
P1        62    14.00       2.2
P1        62    14.07       2.4
P1        62    13.88       2.5
P1        62    13.74      33.5
P1        62    13.74      33.5
P1        31    13.72      34.1
P1        62    13.73      34.6
P1        62    13.73      34.7
P1        62    13.73      34.7

The lowest of them:
P1; a 5.643, b 12.027, c 12.845, α 89.2, β 90.0, γ 88.9
La 0.180 0.882 0.774
La 0.626 0.903 0.285
La 0.704 0.012 0.579
La 0.128 0.994 0.082
La 0.158 0.383 0.271
La 0.657 0.401 0.783
La 0.617 0.500 0.086
La 0.137 0.495 0.578
Pr 0.683 0.096 0.864
Pr 0.176 0.197 0.697
Pr 0.137 0.787 0.466
Pr 0.652 0.597 0.364
Pr 0.142 0.695 0.198
Pr 0.155 0.288 0.969
Mo 0.154 0.068 0.391
Mo 0.650 0.341 0.509
Mo 0.674 0.696 0.628
Mo 0.161 0.560 0.902
Mo 0.646 0.836 0.008
Mo 0.619 0.208 0.151
O 0.388 0.744 0.330
O 0.346 0.903 0.585
O 0.461 0.037 0.410
O 0.409 0.422 0.436
O 0.068 0.191 0.326
O 0.456 0.051 0.738
O 0.397 0.542 0.238
O 0.193 0.979 0.265
O 0.941 0.040 0.735
O 0.439 0.635 0.541
O 0.432 0.346 0.624
O 0.751 0.074 0.180
O 0.910 0.250 0.821
O 0.905 0.807 0.636
O 0.924 0.957 0.424
O 0.870 0.421 0.430
O 0.500 0.749 0.729
O 0.899 0.642 0.506
O 0.099 0.115 0.527
O 0.650 0.204 0.480
O 0.524 0.841 0.526
O 0.422 0.239 0.842
O 0.377 0.346 0.113
O 0.074 0.689 0.847
O 0.421 0.927 0.934
O 0.144 0.446 0.772
O 0.882 0.748 0.323
O 0.309 0.538 0.751
O 0.788 0.574 0.691
O 0.896 0.540 0.225
O 0.410 0.145 0.054
O 0.418 0.839 0.117
O 0.879 0.341 0.617
O 0.865 0.839 0.119
O 0.852 0.311 0.125
O 0.910 0.473 0.941
O 0.877 0.912 0.929
O 0.519 0.239 0.274
O 0.907 0.132 0.989
O 0.219 0.610 0.031
O 0.645 0.699 0.970
O 0.419 0.459 0.927
La has 8 or 9 O at 2.34–2.81 Å (uncounted ones from 2.81); Pr has 7 or 8 O at 2.10–2.68 Å; Mo has 5 or 6 O at 1.70–2.17 Å, not counting any longer bonds; O–O contacts of 1.45–1.48 Å.

The lowest states of the two searches for La4Pr2Mo3O19, in the potential:
group  atoms  Å³/atom  meV/atom
P1        56    14.21       0.0
P1        56    14.21       0.9
P1        56    14.21       1.5
P1        56    14.21       2.0
P1        56    14.21       2.6
P1        56    14.20       2.7
P1        56    14.20      11.7
P1        56    14.00      12.2
P1        56    14.09      16.2
P1        56    14.09      16.8
P1        56    14.22      17.6
P1        56    14.13      17.7

The lowest of them:
P1; a 6.906, b 10.499, c 11.782, α 72.6, β 86.0, γ 77.4
La 0.556 0.870 0.818
La 0.867 0.212 0.153
La 0.418 0.097 0.036
La 0.496 0.475 0.921
La 0.671 0.630 0.598
La 0.336 0.715 0.147
La 0.203 0.524 0.481
La 0.599 0.254 0.706
Pr 0.997 0.982 0.926
Pr 0.679 0.034 0.473
Pr 0.118 0.743 0.711
Pr 0.045 0.365 0.815
Mo 0.181 0.130 0.649
Mo 0.235 0.906 0.373
Mo 0.363 0.319 0.222
Mo 0.704 0.424 0.400
Mo 0.826 0.827 0.252
Mo 0.905 0.598 0.985
O 0.828 0.381 0.280
O 0.850 0.941 0.655
O 0.193 0.950 0.752
O 0.759 0.831 0.641
O 0.987 0.005 0.353
O 0.211 0.227 0.174
O 0.583 0.208 0.299
O 0.450 0.686 0.752
O 0.076 0.141 0.521
O 0.365 0.003 0.421
O 0.004 0.582 0.117
O 0.725 0.003 0.178
O 0.460 0.075 0.641
O 0.674 0.044 0.890
O 0.330 0.908 0.975
O 0.274 0.754 0.502
O 0.629 0.656 0.987
O 0.917 0.776 0.885
O 0.555 0.269 0.070
O 0.087 0.738 0.314
O 0.023 0.566 0.655
O 0.734 0.419 0.772
O 0.226 0.302 0.640
O 0.482 0.539 0.332
O 0.692 0.732 0.206
O 0.724 0.820 0.401
O 0.967 0.176 0.752
O 0.520 0.471 0.563
O 0.863 0.507 0.453
O 0.341 0.909 0.231
O 0.383 0.486 0.124
O 0.235 0.364 0.341
O 0.129 0.549 0.885
O 0.862 0.426 0.988
O 0.688 0.255 0.497
O 0.052 0.155 0.983
O 0.356 0.301 0.858
O 0.004 0.848 0.097
La has 7 to 9 O at 2.30–2.77 Å; Pr has 7 or 8 O at 2.09–2.60 Å; Mo has 4 or 5 O at 1.69–2.11 Å, not counting any longer bonds; O–O contacts of 1.48 Å.

The lowest states of the two searches for La2PrMo3O14, in the potential:
group  atoms  Å³/atom  meV/atom
P1        40    13.27       0.0
P1        40    13.27       1.2
P1        40    13.26       2.2
P1        40    13.23       2.5
P1        40    13.26       3.1
P1        40    13.26       4.5
P1        40    13.29       5.0
P1        40    13.25       5.0
P1        40    13.29       5.3
P1        40    13.28       5.5
P1        20    13.04       7.6
P1        40    13.24       8.9

The lowest of them:
P1; a 6.989, b 7.164, c 11.756, α 93.0, β 94.2, γ 114.8
La 0.418 0.548 0.728
La 0.383 0.020 0.541
La 0.834 0.458 0.208
La 0.871 0.005 0.048
Pr 0.372 0.999 0.913
Pr 0.844 0.994 0.374
Mo 0.889 0.466 0.923
Mo 0.893 0.078 0.701
Mo 0.873 0.518 0.539
Mo 0.374 0.488 0.395
Mo 0.327 0.981 0.210
Mo 0.372 0.548 0.008
O 0.705 0.247 0.003
O 0.230 0.220 0.427
O 0.021 0.467 0.649
O 0.363 0.353 0.906
O 0.553 0.062 0.739
O 0.929 0.205 0.843
O 0.459 0.938 0.343
O 0.601 0.421 0.572
O 0.360 0.862 0.718
O 0.552 0.765 0.921
O 0.757 0.069 0.560
O 0.164 0.612 0.881
O 0.364 0.642 0.516
O 0.723 0.466 0.808
O 0.165 0.159 0.675
O 0.108 0.425 0.059
O 0.558 0.569 0.119
O 0.874 0.371 0.415
O 0.831 0.134 0.218
O 0.461 0.251 0.241
O 0.213 0.056 0.061
O 0.413 0.847 0.105
O 0.000 0.785 0.514
O 0.802 0.821 0.723
O 0.054 0.859 0.247
O 0.648 0.613 0.363
O 0.896 0.662 0.021
O 0.216 0.521 0.288
La has 5 to 10 O at 2.24–2.76 Å (uncounted ones from 2.75); Pr has 7 or 8 O at 2.15–2.63 Å; Mo has 4 or 5 O at 1.71–2.18 Å (uncounted ones from 2.21); O–O contacts of 1.49 Å.
